# Thermodynamic integration for F1-1: KRbAgSn3F9

Its self-consistent runs, the preliminary ones and those for corrections included. Energies and band edges depend on the cutoff and k-points, and different programs and functionals share no zero
| Program | Functional | Cutoff (eV) | Cell | Å³/atom | k-points | Energy (eV) | Pressure (GPa) | Largest force (eV/Å) |
| --- | --- | --- | --- | --- | --- | --- | --- | --- |
| VASP | r2scan+rvv10 | 600 | Rb2K2Ag2Sn6F18 | 18.292 | 10 | −357.44717 | −0.028 | 0.0298 |
| VASP | r2scan+rvv10 | 600 | Rb2K2Ag2Sn6F18 | 23.444 | 6 | −348.63799 | −0.579 | 2.7828 |
| VASP | r2scan+rvv10 | 600 | Rb4K4Ag4Sn12F36 | 24.031 | 3 | −693.29806 | 0.257 | 3.6169 |
| VASP | r2scan+rvv10 | 600 | Rb4K4Ag4Sn12F36 | 28.264 | 3 | −687.08183 | −0.670 | 8.5465 |
| VASP | r2scan+rvv10 | 600 | Rb4K4Ag4Sn12F36 | 18.737 | 3 | −711.68007 | −0.652 | 1.7108 |
| VASP | r2scan+rvv10 | 600 | Rb2K2Ag2Sn6F18 | 27.678 | 6 | −344.15649 | −0.501 | 4.3768 |
| VASP | r2scan+rvv10 | 600 | Rb4K4Ag4Sn12F36 | 27.764 | 3 | −693.69897 | −1.160 | 2.6940 |
| VASP | r2scan+rvv10 | 600 | Rb4K4Ag4Sn12F36 | 21.613 | 3 | −699.59020 | −3.008 | 2.5526 |
| VASP | r2scan+rvv10 | 600 | Rb4K4Ag4Sn12F36 | 19.805 | 3 | −706.15364 | −1.637 | 2.5878 |
| VASP | r2scan+rvv10 | 600 | Rb2K2Ag2Sn6F18 | 26.046 | 6 | −343.32841 | −1.622 | 3.4694 |
| VASP | r2scan+rvv10 | 600 | Rb4K4Ag4Sn12F36 | 20.530 | 3 | −706.78780 | −1.208 | 3.2219 |
| VASP | r2scan+rvv10 | 600 | Rb4K4Ag4Sn12F36 | 19.128 | 3 | −711.26694 | −0.633 | 1.6245 |
| VASP | r2scan+rvv10 | 600 | Rb4K4Ag4Sn12F36 | 19.226 | 3 | −708.19351 | −1.204 | 3.5915 |
| VASP | r2scan+rvv10 | 600 | Rb2K2Ag2Sn6F18 | 25.899 | 6 | −347.51361 | −0.544 | 3.9069 |
